# Phonons of CrBr3 in DFT: AlCrGaAgBr8O

Calculated with VASP (r²SCAN+rVV10) and phonopy.

## The displacements

| Run | Atom | Displacement (Å) | Energy above the undisplaced cell (meV) | Restoring force over displacement (eV/Å²) | Electronic steps |
| --- | --- | --- | --- | --- | --- |
| 1 | Cr 1 | 0.0000 0.0103 −0.0172 | 2.25 | 11.104 | 21 |
| 2 | Br 17 | −0.0100 0.0173 0.0000 | 1.08 | 6.032 | 24 |
| 3 | Br 17 | 0.0100 0.0173 0.0000 | 1.32 | 6.294 | 21 |
| 4 | Br 17 | 0.0000 0.0103 −0.0172 | 1.34 | 6.419 | 40 |
| 5 | Cr 1 | −0.0000 −0.0103 0.0172 | 2.11 | 11.205 | 23 |
| 6 | Br 17 | 0.0100 −0.0173 0.0000 | 1.31 | 6.225 | 21 |
| 7 | Br 17 | −0.0100 −0.0173 0.0000 | 1.10 | 6.108 | 21 |
| 8 | Br 17 | −0.0000 −0.0103 0.0172 | 1.08 | 6.042 | 40 |

## The run that the report quotes

```
DAV:  17    -0.959823884174E+03    0.71211E-04   -0.16951E-04  2392   0.729E-02    0.323E-02
DAV:  18    -0.959823940172E+03   -0.55997E-04   -0.10703E-04  2456   0.494E-02    0.125E-02
DAV:  19    -0.959823943937E+03   -0.37650E-05   -0.35069E-06  1264   0.185E-02    0.605E-03
DAV:  20    -0.959823949392E+03   -0.54553E-05   -0.27953E-06  1192   0.146E-02    0.315E-03
DAV:  21    -0.959823951949E+03   -0.25568E-05   -0.22567E-06  1056   0.171E-02    0.175E-03
DAV:  22    -0.959823954217E+03   -0.22680E-05   -0.20791E-06  1008   0.137E-02    0.114E-03
DAV:  23    -0.959823954850E+03   -0.63276E-06   -0.17451E-06   936   0.139E-02
   1 F= -.95982395E+03 E0= -.95982395E+03  d E =-.818719E-18  mag=    48.0000
```

```
  FREE ENERGIE OF THE ION-ELECTRON SYSTEM (eV)
  ---------------------------------------------------
  free  energy   TOTEN  =      -959.82395485 eV

  energy  without entropy=     -959.82395485  energy(sigma->0) =     -959.82395485
 POSITION                                       TOTAL-FORCE (eV/Angst)
 -----------------------------------------------------------------------------------
      0.00000     25.56664     -9.15824         0.000146      0.116811     -0.187508
      0.00000     14.61537     -9.17541         0.000177     -0.001247      0.001384
      3.16432     20.09613     -9.17541         0.001816     -0.004110      0.001283
     -3.16432     20.09613     -9.17541        -0.001858     -0.004497      0.001491
     -3.16432     16.44229     -3.05572         0.000626     -0.001067      0.004309
      3.16432     16.44229     -3.05572        -0.000749      0.000301      0.003978
      0.00000     10.96153     -3.05572         0.000129     -0.002021      0.003685
      0.00000     21.92305     -3.05572         0.000238     -0.003436      0.005519
      0.00000      7.30768     -9.18366         0.009661     -0.013846     -0.019552
      0.00000     18.26921     -9.18366        -0.000046      0.002132     -0.006308
     -3.16432     12.78845     -9.18366         0.003283     -0.007772     -0.014669
      3.16432     12.78845     -9.18366        -0.013084      0.009152     -0.024790
      3.16432      9.13461     -3.06397         0.000382      0.001107     -0.002658
     -3.16432      9.13461     -3.06397        -0.000394      0.001802     -0.002840
      0.00000     14.61537     -3.06397        -0.000172      0.001940     -0.003057
      0.00000      3.65384     -3.06397         0.000006      0.001776     -0.002326
      5.38906     16.44719     -7.74627        -0.016081     -0.001174      0.029063
     -0.93959     16.44719     -7.74627        -0.009570     -0.000806      0.007305
      2.22474     21.92795     -7.74627        -0.009559      0.001199      0.008046
      2.22473     10.96642     -7.74627        -0.007996      0.001151      0.008505
      2.22473      7.31258     -1.62658        -0.008838     -0.000144      0.006212
      2.22473     18.27411     -1.62658        -0.008787     -0.000570      0.005919
     -0.93959     12.79334     -1.62658        -0.009114      0.000073      0.006255
      5.38905     12.79334     -1.62658        -0.008981      0.000120      0.006198
     -4.27244     14.51317     -7.74627         0.031534      0.004799      0.042885
      2.05620     14.51317     -7.74627         0.005355      0.007535      0.007830
     -1.10812      9.03240     -7.74627         0.002768      0.008649      0.008546
     -1.10812     19.99393     -7.74627         0.004958      0.008110      0.007553
     -1.10812     16.34009     -1.62658         0.004539      0.007437      0.006057
     -1.10813      5.37856     -1.62658         0.004889      0.007608      0.006216
      2.05620     10.85932     -1.62658         0.004504      0.007711      0.006325
     -4.27245     10.85932     -1.62658         0.004103      0.007402      0.005418
     -4.28092     18.36652     -7.74627         0.005615     -0.006777      0.007712
      2.04772     18.36652     -7.74627         0.004748     -0.008050      0.006851
     -1.11660     12.88575     -7.74627         0.003450     -0.007521      0.007276
     -1.11660     23.84728     -7.74627        -0.012785     -0.059361      0.061414
     -1.11660     20.19344     -1.62658         0.004337     -0.007314      0.005751
     -1.11661      9.23191     -1.62658         0.004512     -0.007805      0.006145
      2.04772     14.71267     -1.62658         0.004448     -0.007771      0.006706
     -4.28093     14.71267     -1.62658         0.004357     -0.007969      0.006204
      4.27245     18.37141    -10.61280        -0.005907     -0.006405     -0.005127
     -2.05619     18.37141    -10.61280        -0.004089     -0.007341     -0.005325
      1.10813     23.85217    -10.61280        -0.006950     -0.006263      0.015312
      1.10813     12.89065    -10.61280        -0.004165     -0.008458     -0.004117
      1.10813      9.23681     -4.49311        -0.004939     -0.007590     -0.006544
      1.10813     20.19833     -4.49311        -0.004727     -0.007678     -0.006503
     -2.05619     14.71757     -4.49311        -0.004831     -0.007948     -0.006543
      4.27245     14.71757     -4.49311        -0.004626     -0.008539     -0.006748
      4.28093     14.51806    -10.61280         0.021773     -0.005002      0.032358
     -2.04771     14.51806    -10.61280        -0.004863      0.007781     -0.005003
      1.11661     19.99883    -10.61280        -0.004999      0.007381     -0.005941
      1.11661      9.03730    -10.61280        -0.003345      0.010153     -0.005368
      1.11661      5.38346     -4.49311        -0.004837      0.008333     -0.006773
      1.11661     16.34498     -4.49311        -0.004474      0.007963     -0.006398
     -2.04771     10.86422     -4.49311        -0.004461      0.007960     -0.006344
      4.28093     10.86422     -4.49311        -0.004589      0.008467     -0.006860
     -5.38905     16.43739    -10.61280        -0.017584     -0.039507      0.044385
      0.93959     16.43739    -10.61280         0.008817     -0.000107     -0.005764
     -2.22473     10.95663    -10.61280         0.009364      0.001422     -0.005243
     -2.22473     21.91816    -10.61280         0.009444      0.001250     -0.005212
     -2.22473     18.26431     -4.49311         0.009164     -0.000111     -0.006425
     -2.22473      7.30279     -4.49311         0.009126      0.000026     -0.006314
      0.93959     12.78355     -4.49311         0.009232      0.000120     -0.006554
     -5.38905     12.78355     -4.49311         0.009900      0.000536     -0.007280
 -----------------------------------------------------------------------------------
    total drift:                                0.000203     -0.001003      0.000934
```

## Frequencies at the wave vectors that the supercell holds, in THz

(0.000, 0.000, 0.500): 0.66 0.66 1.31 2.22 2.22 2.43 3.17 3.30 3.30 3.55 4.23 4.23 4.48 4.48 4.75 4.75 5.35 5.45 7.02 7.53 7.53 8.24 8.24 9.41

(0.000, 0.500, 0.000): 1.23 1.62 1.65 2.30 2.65 2.73 2.77 2.85 3.25 3.34 3.72 4.31 4.46 4.57 4.79 4.81 5.35 5.46 7.12 7.55 8.01 8.42 8.77 8.78

(0.000, 0.500, 0.500): 1.24 1.65 1.70 2.32 2.70 2.76 2.79 3.01 3.17 3.28 3.62 4.22 4.45 4.58 4.80 4.86 5.34 5.42 7.12 7.58 7.87 8.48 8.67 8.83
